# A search for the easiest hydrolysis for S57: K12Mg4Zn3Sn5F36

Its self-consistent runs, the preliminary ones and those for corrections included. Energies and band edges depend on the cutoff and k-points, and different programs and functionals share no zero
| Program | Functional | Cutoff (eV) | Cell | Å³/atom | k-points | Energy (eV) | Pressure (GPa) | Largest force (eV/Å) |
| --- | --- | --- | --- | --- | --- | --- | --- | --- |
| VASP | r2scan+rvv10 (spin) | 500 | K1Mg1F3 | 12.656 | 10 | −38.78097 |  | 0.0000 |
| VASP | r2scan+rvv10 | 600 | K1Mg1F3 | 12.374 | 8 | −38.78333 | −0.049 | 0.0000 |
| VASP | r2scan+rvv10 | 600 | K1Mg1F3 | 12.374 | 28 | −38.78333 | −0.046 | 0.0000 |
| VASP | r2scan+rvv10 (spin) | 500 | K8Sn8F24 | 18.954 | 6 | −436.73153 |  | 0.0994 |
| VASP | r2scan+rvv10 | 600 | K8Sn8F24 | 17.909 | 6 | −436.90097 | 0.053 | 0.0091 |
| VASP | r2scan+rvv10 | 600 | K8Sn8F24 | 17.909 | 19 | −436.89854 | −0.020 | 0.0091 |
| VASP | r2scan+rvv10 (spin) | 500 | K1Zn1F3 | 13.207 | 10 | −39.43371 |  | 0.0000 |
| VASP | r2scan+rvv10 | 600 | K1Zn1F3 | 13.108 | 8 | −39.42547 | −0.063 | 0.0000 |
| VASP | r2scan+rvv10 | 600 | K1Zn1F3 | 13.108 | 28 | −39.42582 | −0.052 | 0.0000 |
| VASP | r2scan+rvv10 | 600 | O1H2 | 650.000 | 1 | −15.06426 | −0.002 | 0.0012 |
| VASP | r2scan+rvv10 | 600 | O1H2 | 650.000 | 1 | −15.06427 | −0.002 | 0.0012 |
| VASP | r2scan+rvv10 | 600 | F1H1 | 975.000 | 1 | −9.02222 | 0.001 | 0.0003 |
| VASP | r2scan+rvv10 | 600 | F1H1 | 975.000 | 1 | −9.02222 | 0.001 | 0.0004 |
| VASP | r2scan+rvv10 (spin) | 500 | Sn2O4 | 12.091 | 15 | −83.33456 |  | 0.0493 |
| VASP | r2scan+rvv10 | 600 | Sn2O4 | 12.034 | 12 | −83.33603 | −0.226 | 0.0032 |
| VASP | r2scan+rvv10 | 600 | Sn2O4 | 12.034 | 42 | −83.34061 | −0.148 | 0.0051 |
| VASP | r2scan+rvv10 (spin) | 500 | K8H16F24 | 12.504 | 6 | −294.18712 |  | 0.2190 |
| VASP | r2scan+rvv10 | 600 | K8H16F24 | 11.723 | 5 | −294.34053 | −0.048 | 0.0217 |
| VASP | r2scan+rvv10 | 600 | K8H16F24 | 11.723 | 12 | −294.34005 | −0.096 | 0.0252 |
| VASP | r2scan+rvv10 (spin) | 500 | Sn12O24 | 12.013 | 6 | −499.65001 |  | 0.0407 |
| VASP | r2scan+rvv10 | 600 | Sn12O24 | 11.934 | 6 | −499.66321 | 0.077 | 0.0116 |
| VASP | r2scan+rvv10 | 600 | Sn12O24 | 11.934 | 18 | −499.67824 | 0.049 | 0.0099 |
| VASP | r2scan+rvv10 (spin) | 500 | K2H2F4 | 13.261 | 12 | −54.07195 |  | 0.0309 |
| VASP | r2scan+rvv10 | 600 | K2H2F4 | 12.901 | 6 | −54.07648 | −0.040 | 0.0011 |
| VASP | r2scan+rvv10 | 600 | K2H2F4 | 12.901 | 27 | −54.07661 | −0.019 | 0.0011 |
| VASP | r2scan+rvv10 (spin) | 500 | K6Sn12F30 | 18.760 | 6 | −551.45131 |  | 0.1247 |
| VASP | r2scan+rvv10 | 600 | K6Sn12F30 | 17.874 | 3 | −551.67979 | 0.027 | 0.0350 |
| VASP | r2scan+rvv10 | 600 | K6Sn12F30 | 17.874 | 14 | −551.67996 | 0.014 | 0.0347 |
| VASP | r2scan+rvv10 (spin) | 500 | K2Zn2F6 | 13.217 | 13 | −78.87913 |  | 0.0115 |
| VASP | r2scan+rvv10 | 600 | K2Zn2F6 | 13.086 | 8 | −78.85438 | 0.080 | 0.0015 |
| VASP | r2scan+rvv10 | 600 | K2Zn2F6 | 13.086 | 33 | −78.85469 | 0.093 | 0.0014 |
